# A search under pressure: LuTiFeIrPt

DFT here is VASP in r²SCAN+rVV10.

S1 at 5 GPa, as DFT relaxed it:
Immm; a 3.202, b 4.263, c 23.212, α 90.0, β 90.0, γ 90.0
Lu 4j 0.500 0.000 0.799
Ti 4i 0.500 0.500 0.916
Fe 2b 0.500 0.000 0.000
Fe 2d 0.000 0.500 0.000
Ir 4i 0.000 0.000 0.915
Pt 4j 0.500 0.000 0.673
Lu has 15 neighbours at 2.74–3.52 Å; Ti has 14 neighbours at 2.52–3.45 Å; Fe has 8 or 12 neighbours at 2.52–2.89 Å; Ir has 8 neighbours at 2.54–3.13 Å; Pt has 7 neighbours at 2.62–2.93 Å, not counting longer bonds.

VASP's OSZICAR for S1 at 5 GPa, and the stress from its OUTCAR, to which the script adds a correction for the finite basis (the Pulay stress):
       N       E                     dE             d eps       ncg     rms          rms(c)
DAV:   1     0.405617567922E+04    0.40562E+04   -0.86213E+04 83865   0.555E+03
DAV:   2     0.290792704866E+03   -0.37654E+04   -0.36283E+04 96945   0.168E+03
DAV:   3    -0.365528687235E+03   -0.65632E+03   -0.62421E+03102480   0.751E+02
DAV:   4    -0.432204033079E+03   -0.66675E+02   -0.64045E+02 96885   0.147E+02
DAV:   5    -0.440417504373E+03   -0.82135E+01   -0.78666E+01 98520   0.428E+01
DAV:   6    -0.441875293317E+03   -0.14578E+01   -0.14241E+01 85215   0.169E+01    0.181E+02
DAV:   7    -0.359987055645E+03    0.81888E+02   -0.12747E+02 86205   0.200E+02    0.117E+02
DAV:   8    -0.401308645534E+03   -0.41322E+02   -0.30612E+02 91515   0.473E+02    0.120E+02
DAV:   9    -0.357690861810E+03    0.43618E+02   -0.68581E+01 94710   0.872E+01    0.653E+01
DAV:  10    -0.351912556676E+03    0.57783E+01   -0.61901E+01 90180   0.155E+02    0.451E+01
DAV:  11    -0.349404040882E+03    0.25085E+01   -0.24410E+01 99480   0.604E+01    0.179E+01
DAV:  12    -0.349852064458E+03   -0.44802E+00   -0.29634E+00 95745   0.231E+01    0.863E+00
DAV:  13    -0.350064978815E+03   -0.21291E+00   -0.11408E+00 99825   0.197E+01    0.484E+00
DAV:  14    -0.350116724488E+03   -0.51746E-01   -0.30510E-01 98685   0.681E+00    0.306E+00
DAV:  15    -0.350180759427E+03   -0.64035E-01   -0.19464E-01 96660   0.620E+00    0.160E+00
DAV:  16    -0.350192390108E+03   -0.11631E-01   -0.43432E-02 97890   0.245E+00    0.778E-01
DAV:  17    -0.350194808383E+03   -0.24183E-02   -0.11193E-02 98115   0.154E+00    0.492E-01
DAV:  18    -0.350196772957E+03   -0.19646E-02   -0.80666E-03 93180   0.857E-01    0.292E-01
DAV:  19    -0.350197007419E+03   -0.23446E-03   -0.10514E-03 95310   0.430E-01    0.212E-01
DAV:  20    -0.350197195597E+03   -0.18818E-03   -0.48590E-04 95805   0.262E-01    0.115E-01
DAV:  21    -0.350197249504E+03   -0.53907E-04   -0.22425E-04 98610   0.242E-01    0.504E-02
DAV:  22    -0.350197267125E+03   -0.17621E-04   -0.49480E-05 88245   0.121E-01    0.274E-02
DAV:  23    -0.350197273525E+03   -0.64004E-05   -0.11583E-05 47685   0.664E-02    0.169E-02
DAV:  24    -0.350197281288E+03   -0.77631E-05   -0.10382E-05 47940   0.481E-02    0.130E-02
DAV:  25    -0.350197283469E+03   -0.21806E-05   -0.55375E-06 42555   0.540E-02
   1 F= -.35019728E+03 E0= -.35018438E+03  d E =-.258110E-01  mag=    -4.7655
  in kB      33.68343    33.61078    33.65411     0.00000     0.00000     0.00000
  external pressure =       33.65 kB  Pullay stress =        0.00 kB

Fe at 5 GPa, as DFT relaxed it:
Im-3m; a 2.826, b 2.826, c 2.826, α 90.0, β 90.0, γ 90.0
Fe 2a 0.000 0.000 0.000
Fe has 14 neighbours at 2.45–2.83 Å.

VASP's OSZICAR for Fe at 5 GPa, and the stress from its OUTCAR, to which the script adds a correction for the finite basis (the Pulay stress):
       N       E                     dE             d eps       ncg     rms          rms(c)
DAV:   1     0.140320444834E+03    0.14032E+03   -0.75510E+03 22432   0.216E+03
DAV:   2    -0.134567569527E+02   -0.15378E+03   -0.14064E+03 22976   0.595E+02
DAV:   3    -0.223498316278E+02   -0.88931E+01   -0.88612E+01 20168   0.113E+02
DAV:   4    -0.225085550284E+02   -0.15872E+00   -0.15869E+00 18968   0.941E+00
DAV:   5    -0.225159534712E+02   -0.73984E-02   -0.73983E-02 19872   0.231E+00
DAV:   6    -0.225161088404E+02   -0.15537E-03   -0.15537E-03 18696   0.260E-01    0.256E+01
DAV:   7    -0.148676833021E+02    0.76484E+01   -0.31781E+00 17808   0.126E+02    0.107E+01
DAV:   8    -0.151322304394E+02   -0.26455E+00   -0.23161E-01 23984   0.102E+01    0.841E+00
DAV:   9    -0.153471183712E+02   -0.21489E+00   -0.62980E-01 24568   0.261E+01    0.611E+00
DAV:  10    -0.152313950596E+02    0.11572E+00   -0.21959E-01 23720   0.231E+01    0.923E-01
DAV:  11    -0.152460515542E+02   -0.14656E-01   -0.42940E-02 23952   0.988E+00    0.122E+00
DAV:  12    -0.152413616683E+02    0.46899E-02   -0.63279E-03 23240   0.487E+00    0.209E-01
DAV:  13    -0.152406502256E+02    0.71144E-03   -0.10782E-03 22704   0.755E-01    0.433E-01
DAV:  14    -0.152409552256E+02   -0.30500E-03   -0.59365E-04 22184   0.128E+00    0.140E-01
DAV:  15    -0.152409955052E+02   -0.40280E-04   -0.61579E-05 23160   0.334E-01    0.106E-01
DAV:  16    -0.152409969205E+02   -0.14153E-05   -0.15421E-05 24560   0.132E-01    0.249E-02
DAV:  17    -0.152410038305E+02   -0.69100E-05   -0.25495E-06 22608   0.569E-02    0.236E-02
DAV:  18    -0.152410020924E+02    0.17381E-05   -0.11500E-06 19144   0.157E-02    0.867E-03
DAV:  19    -0.152410026272E+02   -0.53483E-06   -0.16936E-07 10056   0.938E-03    0.320E-03
DAV:  20    -0.152410029198E+02   -0.29254E-06   -0.80449E-08  8848   0.199E-02
   1 F= -.15241003E+02 E0= -.15239375E+02  d E =-.325537E-02  mag=     2.5880
  in kB      -8.56325    -8.56325    -8.56325     0.00000     0.00000     0.00000
  external pressure =       -8.56 kB  Pullay stress =        0.00 kB

LuPt at 5 GPa, as DFT relaxed it:
Pm-3m; a 3.362, b 3.362, c 3.362, α 90.0, β 90.0, γ 90.0
Lu 1b 0.500 0.500 0.500
Pt 1a 0.000 0.000 0.000
Lu has 14 neighbours at 2.91–3.36 Å; Pt has 8 neighbours at 2.91 Å.

VASP's OSZICAR for LuPt at 5 GPa, and the stress from its OUTCAR, to which the script adds a correction for the finite basis (the Pulay stress):
       N       E                     dE             d eps       ncg     rms          rms(c)
DAV:   1    -0.913930733633E+02   -0.91393E+02   -0.43662E+00  7184   0.161E+01    0.106E+01
DAV:   2    -0.910218034201E+02    0.37127E+00   -0.17715E+00  7792   0.292E+01    0.414E+00
DAV:   3    -0.910066234855E+02    0.15180E-01   -0.37242E-01  7888   0.612E+00    0.278E+00
DAV:   4    -0.910084771503E+02   -0.18537E-02   -0.46822E-02  7904   0.173E+00    0.396E-01
DAV:   5    -0.910082401648E+02    0.23699E-03   -0.48807E-03  8352   0.487E-01    0.129E-01
DAV:   6    -0.910083552269E+02   -0.11506E-03   -0.32171E-04  7936   0.149E-01    0.669E-02
DAV:   7    -0.910083952708E+02   -0.40044E-04   -0.32596E-05  8208   0.488E-02    0.134E-02
DAV:   8    -0.910083938833E+02    0.13875E-05   -0.15287E-06  5824   0.637E-03    0.778E-03
DAV:   9    -0.910084013383E+02   -0.74551E-05   -0.73637E-07  5744   0.840E-03    0.977E-03
DAV:  10    -0.910084026406E+02   -0.13022E-05   -0.55319E-08  3440   0.190E-03    0.272E-03
DAV:  11    -0.910084034825E+02   -0.84196E-06   -0.33240E-08  3328   0.828E-04    0.693E-04
DAV:  12    -0.910084035469E+02   -0.64429E-07   -0.14743E-09  3296   0.341E-04
   1 F= -.91008404E+02 E0= -.91004494E+02  d E =-.781841E-02
  in kB      42.33407    42.33407    42.33407    -0.00000     0.00000     0.00000
  external pressure =       42.33 kB  Pullay stress =        0.00 kB

TiIr at 5 GPa, as DFT relaxed it:
Cmmm; a 5.852, b 6.825, c 2.892, α 90.0, β 90.0, γ 90.0
Ti 4h 0.230 0.000 0.500
Ir 4i 0.500 0.774 0.000
Ti has 12 neighbours at 2.64–3.16 Å; Ir has 12 neighbours at 2.64–2.95 Å.

VASP's OSZICAR for TiIr at 5 GPa, and the stress from its OUTCAR, to which the script adds a correction for the finite basis (the Pulay stress):
       N       E                     dE             d eps       ncg     rms          rms(c)
DAV:   1    -0.139609680083E+03   -0.13961E+03   -0.31549E+00 18272   0.230E+01    0.672E+00
DAV:   2    -0.140087831614E+03   -0.47815E+00   -0.10319E+01 16904   0.318E+01    0.121E+01
DAV:   3    -0.138756170580E+03    0.13317E+01   -0.32926E+00 18104   0.246E+01    0.310E+00
DAV:   4    -0.138849990990E+03   -0.93820E-01   -0.14801E-01 16296   0.264E+00    0.463E+00
DAV:   5    -0.138847006688E+03    0.29843E-02   -0.61529E-03 18088   0.924E-01    0.440E+00
DAV:   6    -0.138845649333E+03    0.13574E-02   -0.13950E-02 17864   0.140E+00    0.451E+00
DAV:   7    -0.138845290836E+03    0.35850E-03   -0.10300E-03 18088   0.275E-01    0.404E+00
DAV:   8    -0.138844189467E+03    0.11014E-02   -0.46923E-04 15296   0.177E-01    0.324E+00
DAV:   9    -0.138843955364E+03    0.23410E-03   -0.18776E-04 15784   0.209E-01    0.291E+00
DAV:  10    -0.138843681857E+03    0.27351E-03   -0.13405E-04 16608   0.130E-01    0.249E+00
DAV:  11    -0.138843416092E+03    0.26576E-03   -0.29095E-04 15216   0.193E-01    0.178E+00
DAV:  12    -0.138843223963E+03    0.19213E-03   -0.58812E-04 15540   0.272E-01    0.812E-01
DAV:  13    -0.138843202875E+03    0.21088E-04   -0.19076E-04 16744   0.147E-01    0.359E-01
DAV:  14    -0.138843203013E+03   -0.13751E-06   -0.16707E-05 17734   0.467E-02    0.204E-01
DAV:  15    -0.138843203700E+03   -0.68701E-06   -0.22456E-07  6234   0.702E-03
   1 F= -.13884320E+03 E0= -.13883641E+03  d E =-.135805E-01
  in kB      42.86479    22.51421    38.12433    -0.00000     0.00000     0.00000
  external pressure =       34.50 kB  Pullay stress =        0.00 kB
